# Thermal conductivity of the lattice: Be6Si2SeCl24, polymorph S10

The nominal charges in Be6Si2SeCl24 are Be +2, Si +4, Se +4 and Cl -1.

Thermal conductivity of the lattice of polymorph S10, from three-phonon and isotope scattering in the learned potential (phono3py, relaxation times, with the terms between branches)
| T (K) | Mean over directions (W/(m K)) | Share from coherence between branches |
| --- | --- | --- |
| 100 | 2.09 | 17% |
| 200 | 1.82 | 27% |
| 300 | 1.54 | 33% |
| 600 | 1.07 | 44% |
| 900 | 0.856 | 51% |

At 300 K, in W/(m K)
| Mean | Error bar | Along a | Along b | Along c | Mean with 30 nm grains |
| --- | --- | --- | --- | --- | --- |
| 1.54 | ±0.04 | 1.06 | 0.498 | 3.52 | 1.39 |

Sources of the error bar of S10, added in quadrature
| Source | Arithmetic | Change (W/(m K)) |
| --- | --- | --- |
| Mesh, carried on to an endless one | (1.539 − 1.529)/(∛(160/72) − 1) | 0.033 |
| Range of the constants | 1.503 − 1.529 | −0.026 |

Diffusivity κ/C and effusivity √(κC) of S10, from the mean conductivity and the harmonic heat capacity
| T (K) | κ (W/(m K)) | C (MJ/(m³ K)) | Diffusivity (mm²/s) | Effusivity (W √s/(m² K)) |
| --- | --- | --- | --- | --- |
| 100 | 2.09 | 0.863 | 2.42 | 1340 |
| 300 | 1.54 | 1.42 | 1.08 | 1480 |
| 600 | 1.07 | 1.61 | 0.665 | 1310 |

The modes of S10 at 300 K, with medians weighted by the heat carried as particles
| Median frequency (THz) | Speed (km/s) | Lifetime (ps) | Mean free path (nm) |
| --- | --- | --- | --- |
| 5.5 | 2.70 | 1.8 | 5.4 |

Anharmonicity of S10
| T (K) | Width ÷ frequency, capped at 100%, mean by heat capacity | Heat capacity in overdamped modes | Anharmonic share of the rms force |
| --- | --- | --- | --- |
| 100 | 2.1% | 0.0% | 22% |
| 300 | 4.5% | 0.0% | 40% |
| 600 | 8.3% | 0.0% | 57% |

Limits and warnings
The bar is the mean's alone, and covers the mesh and the range of the third-order constants, but those constants weren't tested against DFT for S10. It doesn't cover the harmonic supercell's size, four-phonon scattering, the shift of frequencies with temperature or defects, which may matter more. The values along a, b and c understate the anisotropy: on the same mesh the principal values of S10 at 300 K are 0.236, 0.279 and 4.10 W/(m K).
The formula for the coherence counts beating within one layer, chain or molecular unit as flow, even where no force joins that unit to the next. So it can overstate the conductivity across weak bonds, and with it the mean, which the bar doesn't cover.
With the force constants interpolated between the supercell's own wave vectors, S10 has imaginary modes down to 0.10i THz, which are left out of any sum that meets them. At q = (−1/28, 1/14, 1/14) in the conventional cell's reciprocal axes, interpolation gives 0.10i THz, and a supercell that holds that wave vector gives 0.15 THz. So that mode is an artefact of the interpolation.
In S10 57% of the rms force at 600 K isn't harmonic, so its values at that temperature and above are rough.
For Cl in S10 46% of the rms force isn't harmonic at 300 K, so that element's motion is rough from there.
No separate long-range electric term is added to the phonons, so the splitting of longitudinal from transverse optical modes is missing at Γ and rough near it.
The values are for a perfect crystal, and assume that the phase survives at each temperature.

Wall time and hardware
The test of anharmonicity, the third-order constants and phono3py's three runs, in the learned potential, for S10 (33 atoms in the cell): 813 s on one H100 and 20 CPU cores, both shared with up to five other calculations.




Further known sources of error: the mesh of k-points or wave vectors.